# Phonons of Br in DFT: K3Np5Br28

Calculated with VASP (r²SCAN+rVV10) and phonopy.

## The displacements

| Run | Atom | Displacement (Å) | Energy above the undisplaced cell (meV) | Restoring force over displacement (eV/Å²) | Electronic steps |
| --- | --- | --- | --- | --- | --- |
| 1 | Br 1 | −0.0126 0.0155 0.0000 | 0.73 | 2.900 | 8 |
| 2 | Br 1 | −0.0123 −0.0000 0.0157 | 0.91 | 5.431 | 8 |
| 3 | Br 1 | 0.0126 −0.0155 0.0000 | 0.43 | 2.862 | 8 |
| 4 | Br 1 | 0.0123 0.0000 −0.0157 | 1.30 | 5.601 | 8 |

## The run that the report quotes

```
DAV:   2    -0.418162799889E+03   -0.94793E-02   -0.69810E-02  2624   0.663E-01    0.584E-01
DAV:   3    -0.418163367392E+03   -0.56750E-03   -0.19143E-02  2592   0.385E-01    0.797E-02
DAV:   4    -0.418163352745E+03    0.14647E-04   -0.20968E-03  2504   0.102E-01    0.486E-02
DAV:   5    -0.418163403566E+03   -0.50821E-04   -0.22957E-04  2664   0.408E-02    0.155E-02
DAV:   6    -0.418163409401E+03   -0.58349E-05   -0.22906E-05  2472   0.122E-02    0.710E-03
DAV:   7    -0.418163408057E+03    0.13439E-05   -0.36878E-06  2088   0.609E-03    0.125E-03
DAV:   8    -0.418163408635E+03   -0.57792E-06   -0.26098E-07  1376   0.155E-03
   1 F= -.41816341E+03 E0= -.41816341E+03  d E =-.349141E-11
```

```
  FREE ENERGIE OF THE ION-ELECTRON SYSTEM (eV)
  ---------------------------------------------------
  free  energy   TOTEN  =      -418.16340863 eV

  energy  without entropy=     -418.16340863  energy(sigma->0) =     -418.16340863
 POSITION                                       TOTAL-FORCE (eV/Angst)
 -----------------------------------------------------------------------------------
    -10.15223     -1.48159      0.99279        -0.015783      0.042656      0.141923
     -6.77638     -3.57269      1.00854         0.001221     -0.009525      0.012296
    -10.16456      2.70060      1.00854         0.000097     -0.008347      0.013846
     -6.77638      0.60950      1.00854         0.001067     -0.007991      0.012392
     -3.38819     -1.48159      1.00854         0.000048     -0.009496      0.011184
     -6.77638      4.79170      1.00854         0.001571     -0.007132      0.012799
     -3.38819      2.70060      1.00854         0.000099     -0.007644      0.013788
    -13.55275      0.60950      1.00854         0.001687     -0.009724      0.012700
    -10.16456     -0.60950      5.33466         0.000165      0.011715      0.008591
     -6.77638     -2.70060      5.33466        -0.000177      0.008986      0.011489
    -10.16456      3.57269      5.33466        -0.001209      0.004377      0.009312
     -6.77638      1.48159      5.33466        -0.000139      0.009639      0.011215
    -16.94094     -0.60950      5.33466         0.000146      0.009970      0.008647
    -13.55275     -2.70060      5.33466         0.000232      0.009176      0.011167
    -10.16456     -4.79170      5.33466        -0.001163      0.012322      0.009529
    -13.55275      1.48159      5.33466         0.000043      0.009649      0.011059
    -10.16456      1.48159      7.64370         0.000115      0.007242     -0.015238
     -6.77638     -0.60950      7.64370         0.000259      0.008612     -0.012275
    -16.94094     -2.70060      7.64370         0.005872     -0.049321     -0.119394
    -13.55275     -4.79170      7.64370         0.000174      0.008155     -0.012707
    -16.94094      1.48159      7.64370        -0.000476      0.016342     -0.019408
    -13.55275     -0.60950      7.64370         0.000819      0.008696     -0.012720
    -10.16456     -2.70060      7.64370        -0.000065      0.009154     -0.010041
    -13.55275      3.57269      7.64370         0.000329      0.008461     -0.012828
    -10.16456      0.60950      3.31758         0.002027     -0.007367     -0.013336
     -6.77638     -1.48159      3.31758         0.000131     -0.009064     -0.011783
    -10.16456      4.79170      3.31758        -0.000087     -0.009712     -0.011920
     -6.77638      2.70060      3.31758         0.000158     -0.009646     -0.011180
     -3.38819      0.60950      3.31758        -0.000079     -0.008468     -0.011994
    -13.55275     -1.48159      3.31758         0.000853     -0.009079     -0.012348
    -10.16456     -3.57269      3.31758         0.002055     -0.013042     -0.013469
    -13.55275      2.70060      3.31758         0.000008     -0.009592     -0.011292
 -----------------------------------------------------------------------------------
    total drift:                               -0.000021     -0.000053     -0.000132
```

## Frequencies at the wave vectors that the supercell holds, in THz

(0.500, 0.500, 0.000): 0.71 0.97 1.19 2.02 2.12 2.32 2.44 2.79 3.30 3.77 7.43 7.66

(0.375, 0.125, 0.500): 1.11 1.11 1.54 1.54 2.04 2.04 2.43 2.43 3.30 3.30 7.57 7.57

(−0.250, 0.250, 0.000): 1.42 1.45 1.49 1.62 2.42 2.47 2.51 2.58 2.86 2.88 7.32 7.43
